# A search for the full decomposition for S1: CeV3SbF20

Its self-consistent runs, the preliminary ones and those for corrections included. Energies and band edges depend on the cutoff and k-points, and different programs and functionals share no zero
| Program | Functional | Cutoff (eV) | Cell | Å³/atom | k-points | Energy (eV) | Pressure (GPa) | Largest force (eV/Å) |
| --- | --- | --- | --- | --- | --- | --- | --- | --- |
| VASP | r2scan+rvv10 (spin) | 500 | Sb1F5 | 14.772 | 11 | −53.83589 |  | 0.1006 |
| VASP | r2scan+rvv10 | 600 | Sb1F5 | 13.246 | 9 | −53.86921 | −0.037 | 0.0068 |
| VASP | r2scan+rvv10 | 600 | Sb1F5 | 13.246 | 42 | −53.87094 | 0.016 | 0.0086 |
| VASP | r2scan+rvv10 (spin) | 500 | Sb16F64 | 15.546 | 4 | −784.14560 |  | 0.1457 |
| VASP | r2scan+rvv10 | 600 | Sb16F64 | 15.085 | 3 | −783.97351 | 0.046 | 0.0108 |
| VASP | r2scan+rvv10 | 600 | Sb16F64 | 15.085 | 9 | −783.97576 | 0.038 | 0.0107 |
| VASP | r2scan+rvv10 (spin) | 500 | V2F8 | 12.833 | 16 | −85.36349 |  | 0.4376 |
| VASP | r2scan+rvv10 (spin) | 600 | V2F8 | 11.939 | 10 | −85.44828 | 0.031 | 0.0085 |
| VASP | r2scan+rvv10 | 500 | V2F8 | 11.939 | 16 | −84.23729 |  | 0.2111 |
| VASP | r2scan+rvv10 (spin) | 500 | V2F8 | 11.939 | 16 | −85.43526 |  | 0.0110 |
| VASP | r2scan+rvv10 (spin) | 500 | V2F8 | 11.939 | 16 | −85.44692 |  | 0.0308 |
| VASP | r2scan+rvv10 (spin) | 500 | V4F16 | 11.939 | 8 | −170.87920 |  | 0.0230 |
| VASP | r2scan+rvv10 (spin) | 500 | V2F8 | 11.939 | 16 | −85.42978 |  | 0.0276 |
| VASP | r2scan+rvv10 (spin) | 500 | V4F16 | 11.939 | 8 | −170.90248 |  | 0.0382 |
| VASP | r2scan+rvv10 (spin) | 500 | V4F16 | 11.939 | 10 | −170.87105 |  | 0.0351 |
| VASP | r2scan+rvv10 (spin) | 500 | V2F8 | 11.939 | 16 | −85.43452 |  | 0.0120 |
| VASP | r2scan+rvv10 (spin) | 600 | V4F16 | 11.939 | 30 | −170.92324 | −0.018 | 0.0387 |
| VASP | r2scan+rvv10 (spin) | 500 | Ce1Sb1 | 34.111 | 8 | −58.65123 |  | 0.0000 |
| VASP | r2scan+rvv10 (spin) | 600 | Ce1Sb1 | 33.578 | 20 | −58.69200 | −0.012 | 0.0000 |
| VASP | r2scan+rvv10 | 500 | Ce1Sb1 | 33.578 | 35 | −58.22239 |  | 0.0000 |
| VASP | r2scan+rvv10 (spin) | 500 | Ce1Sb1 | 33.578 | 35 | −58.68204 |  | 0.0000 |
| VASP | r2scan+rvv10 (spin) | 500 | Ce2Sb2 | 33.578 | 64 | −117.36993 |  | 0.0000 |
| VASP | r2scan+rvv10 (spin) | 500 | Ce1Sb1 | 33.578 | 44 | −58.68325 |  | 0.0000 |
| VASP | r2scan+rvv10 (spin) | 500 | Ce2Sb2 | 33.578 | 49 | −116.87122 |  | 0.0000 |
| VASP | r2scan+rvv10 (spin) | 500 | Ce4Sb4 | 33.578 | 32 | −234.14605 |  | 0.0000 |
| VASP | r2scan+rvv10 (spin) | 600 | Ce1Sb1 | 33.578 | 72 | −58.69183 | 0.061 | 0.0000 |
